# Searches of neighbouring compositions: V2CrGeF20

DFT here is VASP in r²SCAN+rVV10. “The potential” is a learned interatomic potential.

VCr2GeF21, as DFT relaxed it:
P1; a 7.011, b 7.168, c 7.304, α 91.1, β 101.4, γ 104.3
V 0.317 0.133 0.829
Cr 0.604 0.863 0.162
Cr 0.958 0.648 0.753
Ge 0.179 0.624 0.355
F 0.736 0.703 0.253
F 0.350 0.670 0.187
F 0.539 0.755 0.943
F 0.440 0.030 0.057
F 0.580 0.954 0.370
F 0.813 0.032 0.140
F 0.749 0.462 0.733
F 0.128 0.519 0.830
F 0.945 0.726 0.971
F 0.368 0.260 0.319
F 0.150 0.854 0.347
F 0.987 0.559 0.506
F 0.365 0.594 0.532
F 0.575 0.344 0.343
F 0.031 0.435 0.205
F 0.510 0.083 0.739
F 0.118 0.108 0.941
F 0.443 0.357 0.925
F 0.190 0.192 0.624
F 0.196 0.855 0.756
F 0.839 0.800 0.631
V has 6 F at 1.70–1.98 Å; Cr has 6 F at 1.69–2.01 Å; Ge has 5 F at 1.71–1.89 Å.

The relaxation of VCr2GeF21 on the coarser k-mesh, printed by the script:
step   energy/eV  volume/Å³  force/(eV/Å)  pressure/GPa  cycles
   1   -180.7034    362.619        0.7254         0.909      25
   2  -180.71657    355.414          0.74         1.206      15
   3  -180.76081    347.969        0.1269        -0.077      13
   4   -180.7534    342.794        0.1525        -0.052      15
   5    -180.765    345.707         0.051          0.08      17
   6  -180.76429    346.136        0.0594         0.085      13
   7   -180.7665    347.776        0.0123         0.005      14

VASP's OSZICAR for VCr2GeF21, on the final 4×4×3 k-mesh:
       N       E                     dE             d eps       ncg     rms          rms(c)
DAV:   1     0.548821007099E+04    0.54882E+04   -0.93101E+04 17713   0.291E+03
DAV:   2     0.117059482718E+04   -0.43176E+04   -0.40724E+04 17356   0.149E+03
DAV:   3    -0.670768502589E+02   -0.12377E+04   -0.11576E+04 24684   0.639E+02
DAV:   4    -0.287204761592E+03   -0.22013E+03   -0.21159E+03 26682   0.321E+02
DAV:   5    -0.310805163934E+03   -0.23600E+02   -0.22852E+02 27200   0.107E+02
DAV:   6    -0.313881811060E+03   -0.30766E+01   -0.30351E+01 27200   0.406E+01    0.683E+01
DAV:   7    -0.185544598621E+03    0.12834E+03   -0.11828E+02 24504   0.110E+02    0.429E+01
DAV:   8    -0.183210134679E+03    0.23345E+01   -0.31590E+01 26000   0.495E+01    0.367E+01
DAV:   9    -0.182236107489E+03    0.97403E+00   -0.30626E+01 25688   0.542E+01    0.331E+01
DAV:  10    -0.180767981261E+03    0.14681E+01   -0.47914E+00 26800   0.292E+01    0.240E+01
DAV:  11    -0.181540405430E+03   -0.77242E+00   -0.31460E+00 25088   0.412E+01    0.196E+01
DAV:  12    -0.181198675213E+03    0.34173E+00   -0.37403E+00 26296   0.446E+01    0.836E+00
DAV:  13    -0.180788793929E+03    0.40988E+00   -0.13844E+00 25288   0.324E+01    0.526E+00
DAV:  14    -0.180783036322E+03    0.57576E-02   -0.33786E-01 27248   0.932E+00    0.163E+00
DAV:  15    -0.180776939946E+03    0.60964E-02   -0.81197E-02 27216   0.355E+00    0.937E-01
DAV:  16    -0.180771645022E+03    0.52949E-02   -0.15239E-02 27056   0.175E+00    0.488E-01
DAV:  17    -0.180768611658E+03    0.30334E-02   -0.70676E-03 25376   0.124E+00    0.285E-01
DAV:  18    -0.180767379729E+03    0.12319E-02   -0.28631E-03 27024   0.741E-01    0.136E-01
DAV:  19    -0.180767124625E+03    0.25510E-03   -0.12915E-03 26352   0.327E-01    0.123E-01
DAV:  20    -0.180766756640E+03    0.36798E-03   -0.55717E-04 25536   0.327E-01    0.652E-02
DAV:  21    -0.180766715974E+03    0.40666E-04   -0.41408E-04 26728   0.206E-01    0.413E-02
DAV:  22    -0.180766695963E+03    0.20011E-04   -0.75729E-05 19440   0.111E-01    0.288E-02
DAV:  23    -0.180766693833E+03    0.21304E-05   -0.51940E-05 17728   0.104E-01
   1 F= -.18076669E+03 E0= -.18076669E+03  d E =-.222189E-16  mag=     1.9999

VCrGe2F19, as DFT relaxed it:
P1; a 7.160, b 7.178, c 13.813, α 102.3, β 93.2, γ 107.4
V 0.715 0.417 0.827
V 0.549 0.341 0.464
Cr 0.053 0.947 0.903
Cr 0.079 0.046 0.550
Ge 0.186 0.524 0.232
Ge 0.390 0.684 0.951
Ge 0.392 0.758 0.594
Ge 0.636 0.242 0.151
F 0.506 0.554 0.572
F 0.670 0.431 0.254
F 0.281 0.188 0.479
F 0.847 0.883 0.277
F 0.914 0.123 0.489
F 0.913 0.905 0.995
F 0.046 0.979 0.269
F 0.212 0.175 0.966
F 0.904 0.914 0.611
F 0.172 0.253 0.644
F 0.077 0.845 0.458
F 0.199 0.903 0.814
F 0.917 0.055 0.842
F 0.876 0.688 0.826
F 0.613 0.260 0.566
F 0.838 0.317 0.740
F 0.555 0.467 0.746
F 0.878 0.452 0.931
F 0.586 0.568 0.930
F 0.551 0.201 0.840
F 0.065 0.466 0.330
F 0.381 0.736 0.276
F 0.282 0.966 0.621
F 0.022 0.565 0.152
F 0.266 0.331 0.178
F 0.364 0.612 0.061
F 0.599 0.325 0.048
F 0.844 0.173 0.150
F 0.448 0.035 0.156
F 0.775 0.505 0.464
F 0.421 0.438 0.388
F 0.565 0.146 0.374
F 0.247 0.527 0.845
F 0.199 0.808 0.975
F 0.555 0.914 0.953
F 0.525 0.850 0.710
F 0.488 0.841 0.495
F 0.162 0.585 0.577
V has 6 F at 1.69–2.03 Å; Cr has 6 F at 1.68–2.00 Å; Ge has 4 or 5 F at 1.69–1.87 Å.

The relaxation of VCrGe2F19 on the coarser k-mesh, printed by the script:
step   energy/eV  volume/Å³  force/(eV/Å)  pressure/GPa  cycles
   1  -339.84809    684.272        0.7813         1.522      27
   2  -339.87453    670.676        0.8082         1.736      13
   3  -339.97966     654.02        0.4435         1.194      14
   4  -339.95834     665.32        0.3829        -0.924      15
   5  -340.00748    661.176        0.1443        -0.519      15
   6   -340.0183     650.86        0.1154        -0.067      13
   7  -340.01928    652.068        0.1009         0.169      16
   8  -340.02568    657.741        0.0477         0.055      14
   9  -340.02525    659.877        0.0393        -0.129      15
  10  -340.02949    656.549        0.0235        -0.102      13

VASP's OSZICAR for VCrGe2F19, on the final 4×4×2 k-mesh:
       N       E                     dE             d eps       ncg     rms          rms(c)
DAV:   1     0.118015079311E+05    0.11802E+05   -0.14776E+05 26144   0.368E+03
DAV:   2     0.325894383436E+04   -0.85426E+04   -0.79095E+04 22952   0.154E+03
DAV:   3     0.276479162337E+03   -0.29825E+04   -0.27421E+04 31448   0.725E+02
DAV:   4    -0.449898633553E+03   -0.72638E+03   -0.68576E+03 37456   0.414E+02
DAV:   5    -0.539809264215E+03   -0.89911E+02   -0.87544E+02 38296   0.161E+02
DAV:   6    -0.552000003883E+03   -0.12191E+02   -0.11980E+02 38336   0.544E+01    0.937E+01
DAV:   7    -0.349382798923E+03    0.20262E+03   -0.76637E+01 36440   0.961E+01    0.603E+01
DAV:   8    -0.339848324239E+03    0.95345E+01   -0.64802E+01 37824   0.524E+01    0.479E+01
DAV:   9    -0.341019349436E+03   -0.11710E+01   -0.15938E+01 36800   0.531E+01    0.364E+01
DAV:  10    -0.342584723003E+03   -0.15654E+01   -0.14069E+01 36832   0.604E+01    0.263E+01
DAV:  11    -0.340415519585E+03    0.21692E+01   -0.41346E+00 37264   0.310E+01    0.660E+00
DAV:  12    -0.340185104861E+03    0.23041E+00   -0.16186E+00 34848   0.163E+01    0.551E+00
DAV:  13    -0.340057608293E+03    0.12750E+00   -0.98775E-01 37584   0.952E+00    0.356E+00
DAV:  14    -0.340090466082E+03   -0.32858E-01   -0.18068E-01 37792   0.661E+00    0.245E+00
DAV:  15    -0.340056098587E+03    0.34367E-01   -0.71529E-02 37368   0.274E+00    0.146E+00
DAV:  16    -0.340038454174E+03    0.17644E-01   -0.57561E-02 36864   0.231E+00    0.733E-01
DAV:  17    -0.340033967099E+03    0.44871E-02   -0.26311E-02 37448   0.170E+00    0.329E-01
DAV:  18    -0.340031344617E+03    0.26225E-02   -0.62618E-03 37928   0.601E-01    0.332E-01
DAV:  19    -0.340030901365E+03    0.44325E-03   -0.17052E-03 34744   0.454E-01    0.138E-01
DAV:  20    -0.340029972203E+03    0.92916E-03   -0.10257E-03 37480   0.386E-01    0.868E-02
DAV:  21    -0.340029481129E+03    0.49107E-03   -0.67489E-04 36104   0.322E-01    0.808E-02
DAV:  22    -0.340029384742E+03    0.96388E-04   -0.60205E-04 36608   0.217E-01    0.858E-02
DAV:  23    -0.340029405781E+03   -0.21039E-04   -0.23372E-04 25560   0.109E-01    0.103E-01
DAV:  24    -0.340029317763E+03    0.88018E-04   -0.17399E-05 15424   0.161E-01    0.106E-01
DAV:  25    -0.340029183316E+03    0.13445E-03   -0.14201E-04 25016   0.250E-01    0.904E-02
DAV:  26    -0.340029159526E+03    0.23790E-04   -0.29159E-04 30088   0.146E-01    0.876E-02
DAV:  27    -0.340029167227E+03   -0.77016E-05   -0.11875E-04 24888   0.727E-02
   1 F= -.34002917E+03 E0= -.34002917E+03  d E =-.777116E-45  mag=     1.9990

VCrGeF15, as DFT relaxed it:
P1; a 4.720, b 7.157, c 7.321, α 69.9, β 89.2, γ 86.8
V 0.582 0.886 0.964
Cr 0.081 0.995 0.549
Ge 0.069 0.489 0.563
F 0.905 0.534 0.345
F 0.412 0.546 0.576
F 0.415 0.118 0.919
F 0.392 0.762 0.162
F 0.773 0.022 0.712
F 0.878 0.121 0.350
F 0.867 0.929 0.079
F 0.900 0.378 0.775
F 0.220 0.432 0.046
F 0.943 0.745 0.557
F 0.212 0.239 0.555
F 0.383 0.955 0.434
F 0.722 0.677 0.923
F 0.455 0.352 0.169
F 0.268 0.861 0.793
V has 6 F at 1.69–2.01 Å; Cr has 6 F at 1.70–1.92 Å; Ge has 5 F at 1.70–1.89 Å.

The relaxation of VCrGeF15 on the coarser k-mesh, printed by the script:
step   energy/eV  volume/Å³  force/(eV/Å)  pressure/GPa  cycles
   1  -131.87729    244.286        0.7573         1.218      20
   2  -131.89152    239.431        0.7811         1.474      14
   3  -131.92412    231.303        0.2192        -0.047      14
   4  -131.91415    231.939        0.4042        -0.863      14
   5  -131.93556    232.734        0.1364         0.231      14
   6  -131.93857    234.199        0.0729        -0.151      13
   7  -131.94356    232.548        0.0614        -0.243      17
   8  -131.94351    230.561        0.1015         0.157      16
   9  -131.94701    231.736        0.0185        -0.018      14
  10   -131.9476    230.989        0.0303             0      11
  11  -131.94749    231.427        0.0238         -0.06      14
  12  -131.94747    231.924        0.0189        -0.057      14

VASP's OSZICAR for VCrGeF15, on the final 5×4×4 k-mesh:
       N       E                     dE             d eps       ncg     rms          rms(c)
DAV:   1     0.373299108913E+04    0.37330E+04   -0.70918E+04 21776   0.325E+03
DAV:   2     0.749387210452E+03   -0.29836E+04   -0.27767E+04 21096   0.158E+03
DAV:   3    -0.911485858239E+02   -0.84054E+03   -0.79373E+03 29888   0.627E+02
DAV:   4    -0.211312890033E+03   -0.12016E+03   -0.11719E+03 31320   0.265E+02
DAV:   5    -0.219677156004E+03   -0.83643E+01   -0.82412E+01 27456   0.753E+01
DAV:   6    -0.221425380218E+03   -0.17482E+01   -0.17424E+01 31424   0.291E+01    0.553E+01
DAV:   7    -0.136444498380E+03    0.84981E+02   -0.13632E+02 28832   0.971E+01    0.351E+01
DAV:   8    -0.132712910984E+03    0.37316E+01   -0.26064E+01 31552   0.540E+01    0.276E+01
DAV:   9    -0.131945034760E+03    0.76788E+00   -0.64903E+00 31048   0.499E+01    0.206E+01
DAV:  10    -0.132336082227E+03   -0.39105E+00   -0.26234E+00 30448   0.381E+01    0.176E+01
DAV:  11    -0.131919578434E+03    0.41650E+00   -0.17430E+00 30784   0.303E+01    0.465E+00
DAV:  12    -0.131958775944E+03   -0.39198E-01   -0.35409E-01 30920   0.108E+01    0.304E+00
DAV:  13    -0.131953345725E+03    0.54302E-02   -0.13491E-01 31472   0.535E+00    0.825E-01
DAV:  14    -0.131949924596E+03    0.34211E-02   -0.18832E-02 29392   0.231E+00    0.736E-01
DAV:  15    -0.131948175728E+03    0.17489E-02   -0.67452E-03 31136   0.141E+00    0.300E-01
DAV:  16    -0.131948395109E+03   -0.21938E-03   -0.18122E-03 30440   0.494E-01    0.103E-01
DAV:  17    -0.131948425083E+03   -0.29974E-04   -0.33770E-04 32064   0.215E-01    0.669E-02
DAV:  18    -0.131948424481E+03    0.60182E-06   -0.55264E-05 26960   0.139E-01    0.326E-02
DAV:  19    -0.131948428728E+03   -0.42465E-05   -0.50085E-05 24392   0.906E-02
   1 F= -.13194843E+03 E0= -.13194843E+03  d E =-.211926E-15  mag=     2.0001

VF5, as DFT relaxed it:
Pnma; a 5.127, b 8.289, c 7.687, α 90.0, β 90.0, γ 90.0
V 4c 0.235 0.750 0.435
F 4c 0.966 0.250 0.031
F 4c 0.058 0.750 0.621
F 4c 0.072 0.250 0.706
F 8d 0.233 0.956 0.397
V has 6 F at 1.69–2.03 Å.

The relaxation of VF5 on the coarser k-mesh, printed by the script:
step   energy/eV  volume/Å³  force/(eV/Å)  pressure/GPa  cycles
   1  -189.90253    338.261        0.4959        -2.547       9
   2  -189.91738    331.537        0.4845        -2.348      12
   3  -189.95074    323.057        0.2544        -0.778      12
   4  -189.94537    329.559        0.2862         1.082      12
   5  -189.97027    326.679        0.0202         0.019      12

VASP's OSZICAR for VF5, on the final 5×3×3 k-mesh:
       N       E                     dE             d eps       ncg     rms          rms(c)
DAV:   1    -0.189968484903E+03   -0.18997E+03   -0.36247E+00  4502   0.207E+01    0.185E+00
DAV:   2    -0.189976161590E+03   -0.76767E-02   -0.76137E-01  5640   0.129E+01    0.103E+00
DAV:   3    -0.189979436887E+03   -0.32753E-02   -0.89813E-02  5832   0.415E+00    0.781E-01
DAV:   4    -0.189974352387E+03    0.50845E-02   -0.84212E-03  5888   0.172E+00    0.405E-01
DAV:   5    -0.189974385754E+03   -0.33368E-04   -0.12976E-02  5904   0.991E-01    0.195E-01
DAV:   6    -0.189974004469E+03    0.38129E-03   -0.70519E-04  5304   0.450E-01    0.111E-01
DAV:   7    -0.189973965627E+03    0.38842E-04   -0.78035E-04  5168   0.210E-01    0.353E-02
DAV:   8    -0.189974038643E+03   -0.73015E-04   -0.21153E-04  5256   0.161E-01    0.195E-02
DAV:   9    -0.189974033716E+03    0.49267E-05   -0.28960E-05  2656   0.101E-01
   1 F= -.18997403E+03 E0= -.18997403E+03  d E =-.196440E-11

F, as DFT relaxed it:
C2/c; a 4.897, b 3.249, c 6.454, α 90.0, β 90.3, γ 90.0
F 8f 0.250 0.153 0.403
.

The relaxation of F on the coarser k-mesh, printed by the script:
step  energy/eV  volume/Å³  force/(eV/Å)  pressure/GPa  cycles
   1  -11.46921     64.891        0.2517         -0.49       9
   2  -11.47731     63.601        0.2609        -0.461      11
   3   -11.5038     59.045        0.2627        -0.284       9
   4  -11.52456     53.926         0.244         0.162       8
   5  -11.52904     50.357        0.1379         0.696       9
   6  -11.53162     51.703        0.0215        -0.104      10
   7  -11.53201     51.661        0.0275         -0.13      10
   8  -11.53315      51.13        0.0532        -0.135       9
   9  -11.53275      50.85        0.0115         0.073       9
  10  -11.53374     51.378        0.0313          0.07       9
  11  -11.53367     51.376        0.0289        -0.119      10
  12  -11.53379     51.334        0.0028             0      10

VASP's OSZICAR for F, on the final 12×12×5 k-mesh:
       N       E                     dE             d eps       ncg     rms          rms(c)
DAV:   1    -0.115342525926E+02   -0.11534E+02   -0.59207E-01 11152   0.127E+01    0.487E-01
DAV:   2    -0.115349986669E+02   -0.74607E-03   -0.16581E-02 15104   0.133E+00    0.302E-01
DAV:   3    -0.115353234047E+02   -0.32474E-03   -0.26188E-03 15980   0.688E-01    0.827E-02
DAV:   4    -0.115352649527E+02    0.58452E-04   -0.63026E-05 18168   0.127E-01    0.514E-02
DAV:   5    -0.115352421095E+02    0.22843E-04   -0.95423E-05 17284   0.167E-01    0.502E-03
DAV:   6    -0.115352432742E+02   -0.11647E-05   -0.10367E-06  9612   0.117E-02
   1 F= -.11535243E+02 E0= -.11535243E+02  d E =-.543828E-11

The lowest states of the two searches for V3CrGeF25, in the potential:
group  atoms  Å³/atom  meV/atom
P1        60    14.57       0.0
P1        60    14.41       0.1
P1        60    14.36       0.2
P1        60    14.59       0.2
P1        60    14.40       0.2
P1        60    14.57       0.3
P1        60    14.40       0.3
P1        60    14.39       0.3
P1        60    14.47       0.4
P1        60    14.47       0.6
P1        60    14.52       0.6
P1        60    14.61       0.6

The lowest of them:
P1; a 9.518, b 9.678, c 9.955, α 78.4, β 88.9, γ 76.8
V 0.096 0.949 0.953
V 0.640 0.741 0.170
V 0.559 0.148 0.114
V 0.336 0.074 0.422
V 0.697 0.405 0.633
V 0.321 0.337 0.649
Cr 0.866 0.023 0.641
Cr 0.456 0.781 0.842
Ge 0.990 0.318 0.133
Ge 0.049 0.715 0.385
F 0.399 0.186 0.542
F 0.635 0.394 0.798
F 0.210 0.235 0.362
F 0.256 0.442 0.491
F 0.977 0.614 0.513
F 0.140 0.368 0.072
F 0.196 0.865 0.099
F 0.460 0.159 0.288
F 0.132 0.117 0.947
F 0.023 0.142 0.209
F 0.002 0.044 0.776
F 0.401 0.108 0.069
F 0.732 0.194 0.681
F 0.719 0.377 0.468
F 0.483 0.440 0.308
F 0.356 0.502 0.226
F 0.746 0.678 0.315
F 0.943 0.144 0.538
F 0.777 0.782 0.064
F 0.614 0.938 0.197
F 0.516 0.835 0.007
F 0.290 0.986 0.304
F 0.270 0.916 0.848
F 0.429 0.219 0.779
F 0.175 0.263 0.679
F 0.233 0.010 0.550
F 0.204 0.742 0.438
F 0.503 0.934 0.762
F 0.934 0.876 0.330
F 0.493 0.948 0.479
F 0.075 0.633 0.250
F 0.745 0.011 0.523
F 0.915 0.417 0.247
F 0.071 0.793 0.909
F 0.935 0.987 0.030
F 0.793 0.938 0.781
F 0.873 0.389 0.674
F 0.871 0.348 0.001
F 0.652 0.588 0.587
F 0.987 0.871 0.613
F 0.705 0.155 0.209
F 0.398 0.735 0.699
F 0.504 0.329 0.056
F 0.647 0.579 0.125
F 0.479 0.747 0.253
F 0.382 0.665 0.956
F 0.496 0.400 0.594
F 0.651 0.108 0.975
F 0.269 0.472 0.737
F 0.624 0.670 0.840
V has 6 F at 1.69–1.98 Å; Cr has 6 F at 1.69–1.96 Å; Ge has 4 F at 1.68 Å.

The lowest states of the two searches for VCrGeF15, in the potential:
group  atoms  Å³/atom  meV/atom
P1        18    13.57       0.0
P1        36    13.81       1.4
P1        18    13.92       1.5
P1        18    14.04       2.3
P1        18    14.02       2.5
P1        36    14.19       2.8
P1        36    15.10       5.8
P1        36    14.95       6.0
P1        36    14.80       6.5
P1        36    15.17       6.5
P1        36    14.81       7.4
P1        36    14.39      10.2

The lowest of them:
P1; a 4.824, b 7.182, c 7.481, α 109.2, β 90.9, γ 93.1
V 0.408 0.894 0.045
Cr 0.926 0.989 0.445
Ge 0.930 0.486 0.436
F 0.097 0.538 0.648
F 0.596 0.539 0.429
F 0.557 0.128 0.095
F 0.592 0.785 0.852
F 0.223 0.014 0.288
F 0.137 0.100 0.639
F 0.121 0.929 0.931
F 0.087 0.379 0.233
F 0.788 0.431 0.942
F 0.046 0.735 0.429
F 0.810 0.238 0.447
F 0.635 0.952 0.558
F 0.290 0.679 0.079
F 0.551 0.355 0.823
F 0.728 0.871 0.208
V has 6 F at 1.69–2.00 Å; Cr has 6 F at 1.70–1.91 Å; Ge has 5 F at 1.68–1.87 Å.

The lowest states of the two searches for V2CrGe2F24, in the potential:
group  atoms  Å³/atom  meV/atom
P1        58    14.92       0.0
P1        58    14.94       1.2
P1        58    14.92       2.0
P1        58    15.02       2.2
P1        58    15.06       2.4
P1        58    15.09       2.5
P1        58    14.78       8.3
P1        58    14.53       8.5
P1        58    14.85       8.7
P1        58    15.18      11.4
P1        58    14.95      12.7
P1        58    14.15      13.3

The lowest of them:
P1; a 8.162, b 10.270, c 11.429, α 68.1, β 78.0, γ 80.2
V 0.672 0.013 0.885
V 0.702 0.043 0.375
V 0.493 0.362 0.455
V 0.031 0.569 0.227
Cr 0.479 0.489 0.106
Cr 0.473 0.744 0.608
Ge 0.964 0.549 0.613
Ge 0.099 0.915 0.971
Ge 0.072 0.908 0.714
Ge 0.135 0.329 0.943
F 0.052 0.799 0.891
F 0.161 0.605 0.310
F 0.424 0.587 0.722
F 0.018 0.770 0.686
F 0.042 0.786 0.124
F 0.091 0.266 0.103
F 0.852 0.624 0.309
F 0.852 0.974 0.749
F 0.326 0.265 0.887
F 0.935 0.582 0.103
F 0.099 0.037 0.568
F 0.136 0.504 0.902
F 0.298 0.302 0.511
F 0.920 0.429 0.559
F 0.234 0.555 0.112
F 0.838 0.167 0.298
F 0.968 0.704 0.492
F 0.410 0.347 0.096
F 0.156 0.496 0.656
F 0.798 0.921 0.309
F 0.685 0.424 0.104
F 0.815 0.555 0.737
F 0.789 0.971 0.513
F 0.508 0.582 0.947
F 0.688 0.397 0.363
F 0.431 0.386 0.289
F 0.425 0.534 0.432
F 0.036 0.394 0.305
F 0.569 0.170 0.463
F 0.552 0.323 0.599
F 0.293 0.845 0.705
F 0.985 0.302 0.876
F 0.590 0.789 0.690
F 0.318 0.762 0.524
F 0.629 0.663 0.527
F 0.524 0.923 0.475
F 0.121 0.026 0.796
F 0.307 0.850 0.957
F 0.123 0.048 0.021
F 0.873 0.975 0.976
F 0.357 0.867 0.242
F 0.548 0.040 0.012
F 0.684 0.832 0.945
F 0.525 0.821 0.261
F 0.530 0.040 0.788
F 0.558 0.116 0.271
F 0.742 0.177 0.816
F 0.485 0.625 0.153
V has 5 or 6 F at 1.67–2.04 Å, not counting any longer bonds; Cr has 5 or 6 F at 1.68–1.99 Å, not counting any longer bonds; Ge has 4 or 6 F at 1.67–1.91 Å.

The lowest states of the two searches for V2Cr2GeF26, in the potential:
group  atoms  Å³/atom  meV/atom
P1        62    14.77       0.0
P1        31    15.05       0.6
P1        31    15.08       0.7
P1        62    15.08       0.7
P1        62    14.83       0.8
P1        62    15.11       0.8
P1        62    15.02      15.2
P1        62    14.70      15.2
P1        62    14.70      15.2
P1        62    14.73      15.9
P1        62    14.47      17.3
P1        62    14.60      17.5

The lowest of them:
P1; a 8.605, b 9.672, c 12.100, α 78.8, β 75.0, γ 71.6
V 0.964 0.560 0.303
V 0.848 0.309 0.572
V 0.501 0.721 0.109
V 0.432 0.660 0.828
Cr 0.670 0.313 0.170
Cr 0.204 0.384 0.643
Cr 0.378 0.305 0.000
Cr 0.026 0.761 0.515
Ge 0.525 0.946 0.445
Ge 0.007 0.018 0.917
F 0.872 0.924 0.993
F 0.066 0.126 0.298
F 0.085 0.960 0.786
F 0.681 0.994 0.698
F 0.162 0.993 0.985
F 0.336 0.973 0.418
F 0.767 0.251 0.710
F 0.710 0.482 0.568
F 0.031 0.168 0.556
F 0.717 0.669 0.074
F 0.481 0.889 0.031
F 0.293 0.725 0.136
F 0.968 0.719 0.216
F 0.989 0.456 0.198
F 0.748 0.599 0.341
F 0.740 0.328 0.285
F 0.794 0.136 0.162
F 0.801 0.389 0.065
F 0.745 0.234 0.508
F 0.486 0.772 0.239
F 0.518 0.640 0.969
F 0.639 0.582 0.773
F 0.957 0.386 0.418
F 0.530 0.516 0.177
F 0.978 0.403 0.629
F 0.585 0.295 0.041
F 0.569 0.794 0.539
F 0.731 0.928 0.803
F 0.668 0.931 0.321
F 0.112 0.009 0.231
F 0.523 0.089 0.505
F 0.908 0.198 0.901
F 0.345 0.171 0.110
F 0.298 0.447 0.079
F 0.509 0.193 0.903
F 0.171 0.759 0.390
F 0.884 0.921 0.475
F 0.894 0.704 0.632
F 0.441 0.836 0.801
F 0.357 0.661 0.712
F 0.238 0.699 0.923
F 0.100 0.480 0.756
F 0.217 0.213 0.719
F 0.402 0.374 0.654
F 0.198 0.320 0.959
F 0.106 0.849 0.586
F 0.932 0.657 0.437
F 0.172 0.506 0.310
F 0.426 0.458 0.874
F 0.188 0.579 0.557
F 0.492 0.273 0.249
F 0.258 0.332 0.510
V has 6 F at 1.69–1.98 Å; Cr has 6 F at 1.68–1.96 Å; Ge has 4 F at 1.68 Å.

The lowest states of the two searches for VCrGe2F19, in the potential:
group  atoms  Å³/atom  meV/atom
P1        46    14.88       0.0
P1        46    14.97       0.6
P1        46    14.90       0.8
P1        46    14.91       0.9
P1        46    14.97       1.2
P1        46    14.70       1.6
P1        23    14.56       9.0
P1        46    14.50       9.6
P1        46    14.68       9.9
P1        46    14.60       9.9
P1        23    14.48      10.2
P1        23    14.74      10.4

The lowest of them:
P1; a 7.239, b 7.250, c 14.108, α 92.7, β 102.5, γ 107.5
V 0.584 0.288 0.172
V 0.660 0.451 0.534
Cr 0.059 0.950 0.098
Cr 0.953 0.913 0.447
Ge 0.466 0.811 0.770
Ge 0.319 0.612 0.053
Ge 0.244 0.606 0.407
Ge 0.760 0.369 0.852
F 0.444 0.493 0.429
F 0.579 0.334 0.749
F 0.812 0.712 0.517
F 0.103 0.161 0.716
F 0.871 0.074 0.503
F 0.105 0.084 0.006
F 0.014 0.963 0.727
F 0.834 0.791 0.035
F 0.081 0.086 0.386
F 0.750 0.815 0.354
F 0.151 0.922 0.538
F 0.099 0.809 0.187
F 0.949 0.085 0.153
F 0.316 0.125 0.172
F 0.732 0.383 0.433
F 0.688 0.164 0.255
F 0.535 0.439 0.254
F 0.548 0.132 0.069
F 0.434 0.420 0.074
F 0.796 0.452 0.159
F 0.521 0.926 0.674
F 0.260 0.618 0.730
F 0.041 0.716 0.381
F 0.428 0.972 0.846
F 0.659 0.736 0.823
F 0.390 0.641 0.947
F 0.673 0.406 0.949
F 0.828 0.166 0.856
F 0.960 0.555 0.847
F 0.496 0.230 0.537
F 0.568 0.579 0.609
F 0.853 0.433 0.620
F 0.473 0.748 0.157
F 0.198 0.801 0.032
F 0.093 0.449 0.050
F 0.152 0.479 0.295
F 0.161 0.510 0.503
F 0.416 0.830 0.424
V has 6 F at 1.69–2.03 Å; Cr has 6 F at 1.68–2.00 Å; Ge has 4 or 5 F at 1.67–1.85 Å.

The lowest states of the two searches for VCr2GeF21, in the potential:
group  atoms  Å³/atom  meV/atom
P1        25    14.51       0.0
P1        25    14.52       0.1
P1        25    14.47       0.1
P1        50    14.54       0.1
P1        25    14.56       0.3
P1        25    14.53       0.3
P1        50    14.82      15.6
P1        50    15.20      16.8
P1        50    14.84      16.9
P1        50    15.18      17.0
P1        50    14.90      18.1
P1        50    14.70      18.3

The lowest of them:
P1; a 7.084, b 7.281, c 7.425, α 90.2, β 101.1, γ 104.9
V 0.317 0.129 0.831
Cr 0.601 0.863 0.160
Cr 0.959 0.648 0.752
Ge 0.181 0.627 0.358
F 0.732 0.709 0.253
F 0.351 0.675 0.194
F 0.531 0.754 0.948
F 0.440 0.029 0.055
F 0.583 0.957 0.362
F 0.808 0.027 0.128
F 0.754 0.461 0.730
F 0.128 0.525 0.830
F 0.933 0.721 0.962
F 0.369 0.257 0.320
F 0.152 0.850 0.344
F 0.996 0.567 0.511
F 0.363 0.595 0.528
F 0.575 0.344 0.344
F 0.034 0.444 0.215
F 0.508 0.082 0.742
F 0.122 0.104 0.944
F 0.441 0.352 0.918
F 0.192 0.187 0.630
F 0.195 0.857 0.761
F 0.844 0.797 0.628
V has 6 F at 1.69–1.97 Å; Cr has 6 F at 1.69–2.00 Å; Ge has 5 F at 1.69–1.86 Å.
